# Powder patterns and thermal motion: Yb2Os3S8O24, polymorph S3

DFT here is VASP in r²SCAN+rVV10.

The nominal charges in Yb2Os3S8O24 are Yb +2, Os +4, S +4 and O -2.

Conventional cell of polymorph S3 in DFT, without thermal expansion
| Space group | a (Å) | b | c | α (°) | β | γ |
| --- | --- | --- | --- | --- | --- | --- |
| P1 | 7.265 | 7.650 | 10.022 | 104.1 | 96.5 | 107.0 |

Its highest X-ray peaks from 2θ = 3.1° to 70°, simulated for a wavelength of 1.5406 Å and lines 0.12° wide, each given by the reflection that adds the most at its top, and how far the learned potential's own cell would shift that
| h k l | d (Å) | 2θ (°) | Peak's height (highest = 100) | Shift in 2θ (°) |
| --- | --- | --- | --- | --- |
| 0 0 1 | 9.526 | 9.28 | 74 | 0.07 |
| 1 −1 1 | 5.236 | 16.92 | 58 | −0.07 |
| 0 1 1 | 4.990 | 17.76 | 60 | −0.08 |
| 0 0 2 | 4.763 | 18.61 | 100 | 0.15 |
| 1 1 0 | 4.229 | 20.99 | 54 | −0.04 |
| 0 2 −1 | 3.646 | 24.39 | 69 | −0.06 |

Mean square displacements in S3 at 300 K, in the learned potential (Å²)
| O | S | Yb | Os |
| --- | --- | --- | --- |
| 0.0173 | 0.0098 | 0.0159 | 0.0059 |

Limits and warnings
Texture, absorption, anomalous scattering and diffuse scattering are left out.
No thermal expansion could be calculated for S3, so its cell is the static one, and a warm sample's lines would shift.
The neutron pattern is the nuclei's alone, with no magnetic lines.
With the force constants interpolated between the supercell's own wave vectors, S3 has imaginary modes down to 0.78i THz, which are left out of any sum that meets them. At q = (1/2, 0, 1/2) in the conventional cell's reciprocal axes, interpolation gives 0.78i THz, and a supercell that holds that wave vector gives 0.78i THz. So the structure may distort when cold, and values that hang on the lowest modes are unsure.
For Yb in S3 67% of the rms force isn't harmonic at 600 K, so that element's motion is rough from there.
No separate long-range electric term is added to the phonons, so the splitting of longitudinal from transverse optical modes is missing at Γ and rough near it.


DFT did not finish relaxing S3, so its peaks' angles, and their shifts in the learned potential's cell, are for a cell that isn't
  at DFT's minimum.